# Excerpts of the DFT runs: Na2Li3In2Cu3Ag2Sn4S2O12

Calculated with VASP (r²SCAN+rVV10).

The nominal charges in Na2Li3In2Cu3Ag2Sn4S2O12 are Na +1, Li +1, In +1, Cu +1, Ag +1, Sn +4, S -2 and O -2.

VASP, the last line of OSZICAR for every state that had DFT:
polymorph F1, state F1-1, 30 atoms: 1 F= -.35702513E+03 E0= -.35702513E+03  d E =-.844009E-16
    E0 / atoms = -357.02513 / 30 = -11.90084 eV
polymorph S7, state S7, 60 atoms: 1 F= -.71382538E+03 E0= -.71382538E+03  d E =-.440213E-18
    E0 / atoms = -713.82538 / 60 = -11.89709 eV
polymorph S3, state S3, 60 atoms: 1 F= -.71381482E+03 E0= -.71381482E+03  d E =-.256548E-35
    E0 / atoms = -713.81482 / 60 = -11.89691 eV
polymorph S8, state S8, 60 atoms: 1 F= -.71381293E+03 E0= -.71381293E+03  d E =-.188972E-70
    E0 / atoms = -713.81293 / 60 = -11.89688 eV
polymorph S5, state S5, 60 atoms: 1 F= -.71379937E+03 E0= -.71379937E+03  d E =-.247911E-31
    E0 / atoms = -713.79937 / 60 = -11.89666 eV
polymorph S4, state S4, 60 atoms: 1 F= -.71379669E+03 E0= -.71379669E+03  d E =-.887254E-28
    E0 / atoms = -713.79669 / 60 = -11.89661 eV
polymorph S9, state S9, 60 atoms: 1 F= -.71378659E+03 E0= -.71378659E+03  d E =-.293230E-50
    E0 / atoms = -713.78659 / 60 = -11.89644 eV
polymorph S1, state S1, 60 atoms: 1 F= -.71335383E+03 E0= -.71335383E+03  d E =-.309823E-29
    E0 / atoms = -713.35383 / 60 = -11.88923 eV
polymorph S15, state S15, 60 atoms: 1 F= -.71302461E+03 E0= -.71302461E+03  d E =-.220380E-11
    E0 / atoms = -713.02461 / 60 = -11.88374 eV
polymorph F1, state F1-SQS, 60 atoms: 1 F= -.70991615E+03 E0= -.70991615E+03  d E =-.224699E-14
    E0 / atoms = -709.91615 / 60 = -11.83194 eV
The same for the competing phases that are in no reaction up to 1200 K:
Ag3Sn, 8 atoms: 1 F= -.16120831E+03 E0= -.16120299E+03  d E =-.106428E-01
    E0 / atoms = -161.20299 / 8 = -20.15037 eV
LiNaO3Sn, 12 atoms: 1 F= -.12250660E+03 E0= -.12250660E+03  d E =-.559408E-36
    E0 / atoms = -122.50660 / 12 = -10.20888 eV
O2S (a lone molecule), 3 atoms: 1 F= -.22105259E+02 E0= -.22105259E+02  d E =-.130233E-27
    E0 / atoms = -22.10526 / 3 = -7.36842 eV
SSn (a lone molecule), 2 atoms: 1 F= -.30772173E+02 E0= -.30772173E+02  d E =-.592862E-19
    E0 / atoms = -30.77217 / 2 = -15.38609 eV

VASP's OSZICAR for state F1-1:
       N       E                     dE             d eps       ncg     rms          rms(c)
DAV:   1    -0.357824908757E+03   -0.35782E+03   -0.99930E+00 13784   0.379E+01    0.129E+01
DAV:   2    -0.357406059865E+03    0.41885E+00   -0.95379E+00 12888   0.475E+01    0.816E+00
DAV:   3    -0.357015301786E+03    0.39076E+00   -0.19058E+00 13320   0.162E+01    0.265E+00
DAV:   4    -0.357012494749E+03    0.28070E-02   -0.35031E-01 13752   0.619E+00    0.239E+00
DAV:   5    -0.357022822757E+03   -0.10328E-01   -0.13234E-01 14528   0.267E+00    0.217E+00
DAV:   6    -0.357025018162E+03   -0.21954E-02   -0.33175E-02 14048   0.229E+00    0.105E+00
DAV:   7    -0.357024658965E+03    0.35920E-03   -0.16756E-02 13416   0.170E+00    0.233E-01
DAV:   8    -0.357024885717E+03   -0.22675E-03   -0.61730E-03 12800   0.814E-01    0.203E-01
DAV:   9    -0.357025187228E+03   -0.30151E-03   -0.38205E-03 12368   0.368E-01    0.222E-01
DAV:  10    -0.357025225916E+03   -0.38688E-04   -0.60647E-04 10816   0.148E-01    0.210E-01
DAV:  11    -0.357025188946E+03    0.36970E-04   -0.13629E-04  9192   0.132E-01    0.129E-01
DAV:  12    -0.357025135770E+03    0.53175E-04   -0.16751E-04 10384   0.166E-01    0.760E-02
DAV:  13    -0.357025131190E+03    0.45803E-05   -0.29739E-05  7608   0.101E-01
   1 F= -.35702513E+03 E0= -.35702513E+03  d E =-.844009E-16

VASP's OUTCAR for state F1-1, positions and forces, with the atoms in the order Li Li Li O O O O O O O O O O O O Na Na S S Cu Cu Cu Ag Ag In In Sn Sn Sn Sn:
 POSITION                                       TOTAL-FORCE (eV/Angst)
 -----------------------------------------------------------------------------------
      4.52745     -1.10362      4.67611        -0.019214     -0.001099      0.013347
      4.42437      1.37590      5.90657        -0.011397      0.002805     -0.003128
      1.69791      0.33026      0.37299         0.019011      0.028731     -0.000531
     -0.03273     -1.65896      6.34289        -0.000017     -0.000237      0.008469
      2.55150     -1.12582      4.71147        -0.014635      0.008982     -0.006933
      2.64177     -2.21513      7.63266        -0.004669     -0.015848     -0.006567
      0.76288      0.04095      8.30500         0.011648     -0.014847      0.009436
      0.98915      1.00058      5.55781         0.003356      0.006077      0.014030
      3.38570      0.36944      7.15125         0.002510      0.000685     -0.005494
      2.75000      0.16828      1.96517         0.004588     -0.012571      0.001694
      5.22074      0.75060      0.51442         0.004370      0.002169     -0.004675
      0.00867     -0.32559      3.17378         0.000815     -0.009843      0.000983
      0.84185      2.29316      2.83497        -0.002890     -0.000012     -0.005871
      3.69233      2.87719      1.20573        -0.018235     -0.006970     -0.003924
      3.47613      1.74337      4.11845        -0.014537      0.013509      0.000487
      1.72931      2.20840      7.56811         0.002466      0.005800      0.000726
      4.14738      7.53079      1.10617        -0.009698     -0.002792     -0.012049
      1.33619      5.91696      1.63581         0.000642      0.011918     -0.043823
      4.23176      3.65664      7.10701        -0.023275     -0.009998      0.063971
      3.56232      3.61979      4.86702         0.023329      0.015955     -0.009165
      2.49221      5.04396      6.60882         0.025764      0.008829     -0.000926
     -0.11015      5.39278      5.98948        -0.000200     -0.018578     -0.027795
      0.95531      3.42478      4.95787        -0.015791     -0.015053     -0.041887
      4.80528      5.25613      3.23036         0.031483     -0.018647      0.027292
      2.25332      5.76170      4.08997        -0.015868      0.001166      0.022775
      1.72943      3.50653      1.37695        -0.000698      0.013601      0.015753
      1.73683     -0.66161      6.58434         0.001066      0.007556     -0.008389
      4.37844     -1.11647      8.11884         0.008049      0.006166      0.003823
      4.42839      1.28621      2.33840         0.011542     -0.002542     -0.000483
      1.76931      0.53947      3.69397         0.000485     -0.004913     -0.001148
 -----------------------------------------------------------------------------------
    total drift:                               -0.005053     -0.027375      0.003668
